# Phonons of MnCl2 in DFT: Mn2Zn3Cu2Ni2Cl18

Calculated with VASP (r²SCAN+rVV10) and phonopy.

## The displacements

| Run | Atom | Displacement (Å) | Energy above the undisplaced cell (meV) | Restoring force over displacement (eV/Å²) | Electronic steps |
| --- | --- | --- | --- | --- | --- |
| 1 | Cl 1 | −0.0143 0.0082 0.0113 | 0.72 | 4.602 | 26 |
| 2 | Mn 33 | −0.0143 0.0082 0.0113 | 0.99 | 5.278 | 26 |
| 3 | Cl 1 | 0.0143 −0.0082 −0.0113 | 1.05 | 4.384 | 23 |
| 4 | Mn 33 | 0.0143 −0.0082 −0.0113 | 0.99 | 5.282 | 25 |

## The run that the report quotes

```
DAV:  19    -0.520000424000E+03    0.50387E-05   -0.82340E-05  1968   0.354E-02    0.215E-02
DAV:  20    -0.520000433303E+03   -0.93036E-05   -0.11958E-05  1600   0.336E-02    0.143E-02
DAV:  21    -0.520000408836E+03    0.24467E-04   -0.16228E-06   944   0.114E-02    0.904E-03
DAV:  22    -0.520000436203E+03   -0.27366E-04   -0.63919E-07   904   0.111E-02    0.537E-03
DAV:  23    -0.520000434728E+03    0.14742E-05   -0.91526E-07   848   0.891E-03    0.107E-03
DAV:  24    -0.520000437542E+03   -0.28131E-05   -0.53076E-07   840   0.973E-03    0.724E-04
DAV:  25    -0.520000438094E+03   -0.55278E-06   -0.37870E-07   816   0.582E-03
   1 F= -.52000044E+03 E0= -.52000044E+03  d E =-.458248E-27  mag=    80.0000
```

```
  FREE ENERGIE OF THE ION-ELECTRON SYSTEM (eV)
  ---------------------------------------------------
  free  energy   TOTEN  =      -520.00043809 eV

  energy  without entropy=     -520.00043809  energy(sigma->0) =     -520.00043809
 POSITION                                       TOTAL-FORCE (eV/Angst)
 -----------------------------------------------------------------------------------
      0.00000      2.11700     -1.38911        -0.000303      0.000175      0.012049
     -1.83337      5.29250     -1.38911        -0.003831      0.000933      0.011995
     -3.66675      8.46800     -1.38911        -0.000702     -0.002708      0.010403
     -5.50012     11.64350     -1.38911         0.000704     -0.000115      0.010462
      1.83338      5.29250     -1.38911        -0.001359     -0.000395      0.010720
      0.00000      8.46800     -1.38911        -0.001170      0.000350      0.011354
     -1.83337     11.64350     -1.38911         0.000238     -0.000138      0.010925
     -3.66675      6.35100      4.42443         0.000452     -0.000552      0.010462
      3.66675      8.46800     -1.38911        -0.003251      0.001877      0.008904
      1.83338     11.64350     -1.38911        -0.000888      0.000838      0.011354
      0.00000      6.35100      4.42443         0.001994      0.001962      0.010403
     -1.83337      9.52650      4.42443         0.004598     -0.003932      0.008284
      5.50013     11.64350     -1.38911        -0.000337      0.001374      0.010720
      3.66675      6.35100      4.42443        -0.002723      0.002851      0.011995
      1.83338      9.52650      4.42443         0.026858     -0.015507     -0.025498
      0.00000     12.70200      4.42443         0.005704     -0.002016      0.008284
     -1.83338     11.64350      7.20265         0.022545     -0.013016     -0.044040
      3.66675     10.58500      1.38911        -0.002708      0.002820     -0.009960
      1.83337      5.29250      7.20265        -0.000292      0.001359     -0.011198
     -0.00000      8.46800      7.20265         0.005784     -0.001716     -0.014006
     -0.00000     14.81899      7.20265         0.001912      0.001933     -0.011469
      5.50012      5.29250      7.20265        -0.000923      0.000814     -0.010598
      3.66675      8.46800      7.20265        -0.003290      0.001899     -0.013157
      1.83337     11.64350      7.20265         0.004379     -0.004151     -0.014006
     -5.50013      5.29250      7.20265         0.000226     -0.000131     -0.010988
     -0.00000      4.23400      1.38911        -0.001166      0.000392     -0.010598
     -1.83338      7.40950      1.38911        -0.001323     -0.000427     -0.011198
     -3.66675     10.58500      1.38911         0.000486     -0.000555     -0.011448
     -3.66675      8.46800      7.20265        -0.000718     -0.002622     -0.011469
      1.83337      7.40950      1.38911        -0.003796      0.000935     -0.009960
     -0.00000     10.58500      1.38911        -0.000277      0.000160     -0.009869
     -1.83338      5.29250      7.20265         0.000724     -0.000143     -0.011448
      0.01428     10.57675      5.80222        -0.083945      0.048466      0.045465
      5.50012      9.52650      0.00000         0.001303     -0.018359      0.009241
      3.66675      4.23400      5.81354         0.000791     -0.001817      0.000062
      1.83338      7.40950      5.81354         0.001440     -0.018634      0.009262
     -5.50012      9.52650      0.00000        -0.004087      0.002204      0.000802
      0.00000      0.00000      0.00000        -0.000071     -0.000317      0.000327
     -1.83337      3.17550      0.00000         0.003011     -0.001738     -0.001681
     -3.66675      6.35100      0.00000         0.016857      0.008069      0.009262
     -3.66675      4.23400      5.81354        -0.001273      0.000735      0.000597
      1.83337      3.17550      0.00000         0.000239      0.000220      0.000327
      0.00000      6.35100      0.00000         0.001969      0.000224      0.000062
     -1.83337      9.52650      0.00000         0.000365      0.000194      0.000379
     -1.83337      7.40950      5.81354        -0.003952      0.002438      0.000802
      3.66675      6.35100      0.00000         0.016551      0.008051      0.009241
      1.83337      9.52650      0.00000         0.003237     -0.001869     -0.001934
      0.00000      4.23400      5.81354         0.000015     -0.000413      0.000379
 -----------------------------------------------------------------------------------
    total drift:                                0.004253     -0.002463     -0.003180
```

## Frequencies at the wave vectors that the supercell holds, in THz

(0.250, 0.250, 0.250): 1.63 2.09 3.28 4.29 5.64 5.69 6.91 7.16 7.58

(0.500, −0.250, 0.000): 2.18 3.58 4.21 4.66 5.24 6.09 6.85 7.00 7.74

(0.500, 0.500, 0.500): 2.18 2.87 4.08 4.51 5.20 6.05 6.54 7.20 8.16

Further known sources of error: the phonons' missing dipole–dipole term.
